# A search for the full decomposition for S57: K12Mg4Zn3Sn5F36

Its self-consistent runs, the preliminary ones and those for corrections included. Energies and band edges depend on the cutoff and k-points, and different programs and functionals share no zero
| Program | Functional | Cutoff (eV) | Cell | Å³/atom | k-points | Energy (eV) | Pressure (GPa) | Largest force (eV/Å) |
| --- | --- | --- | --- | --- | --- | --- | --- | --- |
| VASP | r2scan+rvv10 (spin) | 500 | K1Mg1F3 | 12.656 | 10 | −38.78097 |  | 0.0000 |
| VASP | r2scan+rvv10 | 600 | K1Mg1F3 | 12.374 | 8 | −38.78333 | −0.049 | 0.0000 |
| VASP | r2scan+rvv10 | 600 | K1Mg1F3 | 12.374 | 28 | −38.78333 | −0.046 | 0.0000 |
| VASP | r2scan+rvv10 (spin) | 500 | K8Sn8F24 | 18.954 | 6 | −436.73153 |  | 0.0994 |
| VASP | r2scan+rvv10 | 600 | K8Sn8F24 | 17.909 | 6 | −436.90097 | 0.053 | 0.0091 |
| VASP | r2scan+rvv10 | 600 | K8Sn8F24 | 17.909 | 19 | −436.89854 | −0.020 | 0.0091 |
| VASP | r2scan+rvv10 (spin) | 500 | K1Zn1F3 | 13.207 | 10 | −39.43371 |  | 0.0000 |
| VASP | r2scan+rvv10 | 600 | K1Zn1F3 | 13.108 | 8 | −39.42547 | −0.063 | 0.0000 |
| VASP | r2scan+rvv10 | 600 | K1Zn1F3 | 13.108 | 28 | −39.42582 | −0.052 | 0.0000 |
| VASP | r2scan+rvv10 (spin) | 500 | Mg4Zn8 | 15.964 | 8 | −85.85773 |  | 0.0621 |
| VASP | r2scan+rvv10 | 600 | Mg4Zn8 | 15.797 | 10 | −85.88786 | −0.083 | 0.0025 |
| VASP | r2scan+rvv10 (spin) | 500 | Mg4Zn8 | 15.797 | 24 | −85.90358 |  | 0.0348 |
| VASP | r2scan+rvv10 | 500 | Mg4Zn8 | 15.797 | 24 | −85.90359 |  | 0.0348 |
| VASP | r2scan+rvv10 | 600 | Mg4Zn8 | 15.797 | 30 | −85.94547 | 0.177 | 0.0339 |
| VASP | r2scan+rvv10 (spin) | 500 | K4Mg2Sn2 | 39.524 | 8 | −91.24294 |  | 0.0518 |
| VASP | r2scan+rvv10 | 600 | K4Mg2Sn2 | 38.244 | 8 | −91.27168 | 0.019 | 0.0047 |
| VASP | r2scan+rvv10 | 600 | K4Mg2Sn2 | 38.244 | 18 | −91.27277 | 0.019 | 0.0073 |
| VASP | r2scan+rvv10 (spin) | 500 | K6Zn1Sn2 | 39.997 | 8 | −107.80374 |  | 0.1465 |
| VASP | r2scan+rvv10 | 600 | K6Zn1Sn2 | 39.163 | 9 | −107.88235 | 0.010 | 0.0220 |
| VASP | r2scan+rvv10 | 600 | K6Zn1Sn2 | 39.163 | 40 | −107.87616 | 0.003 | 0.0199 |
| VASP | r2scan+rvv10 | 600 | K6Zn1Sn2 | 39.163 | 21 | −107.87463 | −0.001 | 0.0275 |
